# Phonons of F2 in DFT: TbPrHf2F14

Calculated with VASP (r²SCAN+rVV10) and phonopy.

## The displacements

| Run | Atom | Displacement (Å) | Energy above the undisplaced cell (meV) | Restoring force over displacement (eV/Å²) | Electronic steps |
| --- | --- | --- | --- | --- | --- |
| 1 | F 1 | −0.0192 0.0055 0.0000 | 1.98 | 10.432 | 10 |
| 2 | F 1 | −0.0033 0.0053 −0.0190 | 0.75 | 3.532 | 10 |
| 3 | F 1 | 0.0000 −0.0200 0.0000 | 2.24 | 11.153 | 10 |
| 4 | F 3 | −0.0192 0.0055 0.0000 | 2.88 | 13.064 | 10 |
| 5 | F 3 | −0.0033 0.0053 −0.0190 | 1.11 | 5.581 | 10 |
| 6 | F 3 | 0.0000 −0.0200 0.0000 | 1.33 | 7.732 | 10 |
| 7 | F 5 | −0.0192 0.0055 0.0000 | 2.02 | 9.975 | 10 |
| 8 | F 5 | −0.0033 0.0053 −0.0190 | 2.14 | 10.606 | 10 |
| 9 | F 5 | 0.0000 −0.0200 0.0000 | 1.51 | 7.390 | 10 |
| 10 | F 7 | −0.0192 0.0055 0.0000 | 2.18 | 10.992 | 10 |
| 11 | F 7 | −0.0033 0.0053 −0.0190 | 2.40 | 11.736 | 10 |
| 12 | F 7 | 0.0000 −0.0200 0.0000 | 1.51 | 7.422 | 10 |
| 13 | F 9 | −0.0192 0.0055 0.0000 | 1.52 | 7.454 | 10 |
| 14 | F 9 | −0.0033 0.0053 −0.0190 | 1.44 | 7.708 | 10 |
| 15 | F 9 | 0.0000 −0.0200 0.0000 | 1.53 | 7.451 | 10 |
| 16 | F 11 | −0.0192 0.0055 0.0000 | 1.26 | 6.584 | 10 |
| 17 | F 11 | −0.0033 0.0053 −0.0190 | 1.11 | 5.519 | 10 |
| 18 | F 11 | 0.0000 −0.0200 0.0000 | 1.54 | 7.669 | 10 |
| 19 | F 13 | −0.0192 0.0055 0.0000 | 0.91 | 5.045 | 10 |
| 20 | F 13 | −0.0033 0.0053 −0.0190 | 1.70 | 8.665 | 10 |
| 21 | F 13 | 0.0000 −0.0200 0.0000 | 1.90 | 9.282 | 10 |
| 22 | F 15 | −0.0192 0.0055 0.0000 | 1.09 | 5.273 | 10 |
| 23 | F 15 | −0.0033 0.0053 −0.0190 | 1.63 | 8.354 | 10 |
| 24 | F 15 | 0.0000 −0.0200 0.0000 | 1.62 | 8.110 | 10 |
| 25 | F 17 | −0.0192 0.0055 0.0000 | 1.84 | 9.359 | 10 |
| 26 | F 17 | −0.0033 0.0053 −0.0190 | 2.40 | 13.502 | 10 |
| 27 | F 17 | 0.0000 −0.0200 0.0000 | 0.53 | 2.666 | 10 |
| 28 | F 19 | −0.0192 0.0055 0.0000 | 1.94 | 9.117 | 10 |
| 29 | F 19 | −0.0033 0.0053 −0.0190 | 2.55 | 11.630 | 10 |
| 30 | F 19 | 0.0000 −0.0200 0.0000 | 0.58 | 2.681 | 10 |
| 31 | F 21 | −0.0192 0.0055 0.0000 | 1.80 | 8.171 | 10 |
| 32 | F 21 | −0.0033 0.0053 −0.0190 | 0.78 | 4.134 | 10 |
| 33 | F 21 | 0.0000 −0.0200 0.0000 | 1.85 | 9.772 | 10 |
| 34 | F 23 | −0.0192 0.0055 0.0000 | 2.07 | 10.268 | 10 |
| 35 | F 23 | −0.0033 0.0053 −0.0190 | 0.90 | 4.513 | 10 |
| 36 | F 23 | 0.0000 −0.0200 0.0000 | 1.60 | 7.833 | 10 |
| 37 | F 25 | −0.0192 0.0055 0.0000 | 1.07 | 5.090 | 10 |
| 38 | F 25 | −0.0033 0.0053 −0.0190 | 1.59 | 8.268 | 10 |
| 39 | F 25 | 0.0000 −0.0200 0.0000 | 2.28 | 11.193 | 10 |
| 40 | F 27 | −0.0192 0.0055 0.0000 | 1.79 | 9.755 | 10 |
| 41 | F 27 | −0.0033 0.0053 −0.0190 | 1.97 | 9.823 | 10 |
| 42 | F 27 | 0.0000 −0.0200 0.0000 | 1.43 | 7.714 | 10 |
| 43 | F 29 | −0.0192 0.0055 0.0000 | 2.78 | 14.498 | 10 |
| 44 | F 29 | −0.0033 0.0053 −0.0190 | 1.03 | 5.168 | 10 |
| 45 | F 29 | 0.0000 −0.0200 0.0000 | 1.65 | 7.860 | 10 |
| 46 | F 31 | −0.0192 0.0055 0.0000 | 1.99 | 9.498 | 10 |
| 47 | F 31 | −0.0033 0.0053 −0.0190 | 0.79 | 3.656 | 10 |
| 48 | F 31 | 0.0000 −0.0200 0.0000 | 2.43 | 12.375 | 10 |
| 49 | F 33 | −0.0192 0.0055 0.0000 | 1.77 | 8.829 | 10 |
| 50 | F 33 | −0.0033 0.0053 −0.0190 | 1.70 | 8.462 | 10 |
| 51 | F 33 | 0.0000 −0.0200 0.0000 | 1.50 | 7.670 | 10 |
| 52 | F 35 | −0.0192 0.0055 0.0000 | 1.81 | 9.596 | 10 |
| 53 | F 35 | −0.0033 0.0053 −0.0190 | 1.71 | 8.907 | 10 |
| 54 | F 35 | 0.0000 −0.0200 0.0000 | 1.83 | 8.501 | 10 |
| 55 | F 37 | −0.0192 0.0055 0.0000 | 1.54 | 7.180 | 10 |
| 56 | F 37 | −0.0033 0.0053 −0.0190 | 1.08 | 5.391 | 10 |
| 57 | F 37 | 0.0000 −0.0200 0.0000 | 1.82 | 8.502 | 10 |
| 58 | F 39 | −0.0192 0.0055 0.0000 | 1.28 | 6.903 | 10 |
| 59 | F 39 | −0.0033 0.0053 −0.0190 | 1.62 | 8.138 | 10 |
| 60 | F 39 | 0.0000 −0.0200 0.0000 | 1.52 | 7.506 | 10 |
| 61 | F 41 | −0.0192 0.0055 0.0000 | 1.09 | 5.412 | 10 |
| 62 | F 41 | −0.0033 0.0053 −0.0190 | 1.63 | 8.008 | 10 |
| 63 | F 41 | 0.0000 −0.0200 0.0000 | 1.58 | 7.830 | 10 |
| 64 | F 43 | −0.0192 0.0055 0.0000 | 0.75 | 4.293 | 10 |
| 65 | F 43 | −0.0033 0.0053 −0.0190 | 1.75 | 8.146 | 10 |
| 66 | F 43 | 0.0000 −0.0200 0.0000 | 1.83 | 9.864 | 10 |
| 67 | F 45 | −0.0192 0.0055 0.0000 | 1.75 | 8.667 | 10 |
| 68 | F 45 | −0.0033 0.0053 −0.0190 | 2.53 | 12.956 | 10 |
| 69 | F 45 | 0.0000 −0.0200 0.0000 | 0.56 | 2.774 | 10 |
| 70 | F 47 | −0.0192 0.0055 0.0000 | 1.77 | 9.377 | 10 |
| 71 | F 47 | −0.0033 0.0053 −0.0190 | 2.65 | 12.616 | 10 |
| 72 | F 47 | 0.0000 −0.0200 0.0000 | 0.54 | 2.761 | 10 |
| 73 | F 49 | −0.0192 0.0055 0.0000 | 1.89 | 9.714 | 10 |
| 74 | F 49 | −0.0033 0.0053 −0.0190 | 0.93 | 4.672 | 10 |
| 75 | F 49 | 0.0000 −0.0200 0.0000 | 1.61 | 8.067 | 10 |
| 76 | F 51 | −0.0192 0.0055 0.0000 | 1.85 | 8.985 | 10 |
| 77 | F 51 | −0.0033 0.0053 −0.0190 | 0.87 | 4.473 | 10 |
| 78 | F 51 | 0.0000 −0.0200 0.0000 | 1.90 | 9.188 | 10 |
| 79 | F 53 | −0.0192 0.0055 0.0000 | 2.09 | 10.289 | 10 |
| 80 | F 53 | −0.0033 0.0053 −0.0190 | 1.81 | 8.996 | 10 |
| 81 | F 53 | 0.0000 −0.0200 0.0000 | 1.55 | 7.847 | 10 |
| 82 | F 55 | −0.0192 0.0055 0.0000 | 0.98 | 5.025 | 10 |
| 83 | F 55 | −0.0033 0.0053 −0.0190 | 1.67 | 8.714 | 10 |
| 84 | F 55 | 0.0000 −0.0200 0.0000 | 2.43 | 12.352 | 10 |
| 85 | Pr 57 | −0.0192 0.0055 0.0000 | 3.11 | 15.313 | 10 |
| 86 | Pr 57 | −0.0033 0.0053 −0.0190 | 3.25 | 15.824 | 10 |
| 87 | Pr 57 | 0.0000 −0.0200 0.0000 | 3.18 | 15.958 | 10 |
| 88 | Pr 59 | −0.0192 0.0055 0.0000 | 3.02 | 15.464 | 10 |
| 89 | Pr 59 | −0.0033 0.0053 −0.0190 | 3.14 | 15.897 | 10 |
| 90 | Pr 59 | 0.0000 −0.0200 0.0000 | 3.24 | 15.976 | 10 |
| 91 | Tb 61 | −0.0192 0.0055 0.0000 | 3.11 | 15.054 | 10 |
| 92 | Tb 61 | −0.0033 0.0053 −0.0190 | 3.20 | 16.064 | 10 |
| 93 | Tb 61 | 0.0000 −0.0200 0.0000 | 3.41 | 17.105 | 10 |
| 94 | Tb 63 | −0.0192 0.0055 0.0000 | 3.02 | 15.421 | 10 |
| 95 | Tb 63 | −0.0033 0.0053 −0.0190 | 3.26 | 16.456 | 10 |
| 96 | Tb 63 | 0.0000 −0.0200 0.0000 | 3.45 | 17.112 | 10 |
| 97 | Hf 65 | −0.0192 0.0055 0.0000 | 6.32 | 32.556 | 10 |
| 98 | Hf 65 | −0.0033 0.0053 −0.0190 | 6.07 | 30.363 | 10 |
| 99 | Hf 65 | 0.0000 −0.0200 0.0000 | 6.02 | 30.101 | 10 |
| 100 | Hf 67 | −0.0192 0.0055 0.0000 | 6.37 | 31.235 | 10 |
| 101 | Hf 67 | −0.0033 0.0053 −0.0190 | 5.77 | 28.366 | 10 |
| 102 | Hf 67 | 0.0000 −0.0200 0.0000 | 6.01 | 30.128 | 10 |
| 103 | Hf 69 | −0.0192 0.0055 0.0000 | 6.48 | 31.779 | 10 |
| 104 | Hf 69 | −0.0033 0.0053 −0.0190 | 5.85 | 29.277 | 10 |
| 105 | Hf 69 | 0.0000 −0.0200 0.0000 | 6.05 | 30.065 | 10 |
| 106 | Hf 71 | −0.0192 0.0055 0.0000 | 6.35 | 32.071 | 10 |
| 107 | Hf 71 | −0.0033 0.0053 −0.0190 | 5.88 | 29.834 | 10 |
| 108 | Hf 71 | 0.0000 −0.0200 0.0000 | 6.03 | 30.022 | 10 |
| 109 | F 1 | 0.0192 −0.0055 −0.0000 | 2.09 | 9.946 | 10 |
| 110 | F 1 | 0.0033 −0.0053 0.0190 | 0.67 | 3.547 | 10 |
| 111 | F 1 | 0.0000 0.0200 0.0000 | 2.31 | 11.554 | 10 |
| 112 | F 3 | 0.0192 −0.0055 −0.0000 | 2.55 | 14.139 | 10 |
| 113 | F 3 | 0.0033 −0.0053 0.0190 | 1.12 | 5.618 | 10 |
| 114 | F 3 | 0.0000 0.0200 0.0000 | 1.72 | 7.541 | 10 |
| 115 | F 5 | 0.0192 −0.0055 −0.0000 | 1.98 | 10.217 | 10 |
| 116 | F 5 | 0.0033 −0.0053 0.0190 | 2.23 | 11.276 | 10 |
| 117 | F 5 | 0.0000 0.0200 0.0000 | 1.49 | 7.633 | 10 |
| 118 | F 7 | 0.0192 −0.0055 −0.0000 | 2.16 | 10.754 | 10 |
| 119 | F 7 | 0.0033 −0.0053 0.0190 | 2.20 | 11.233 | 10 |
| 120 | F 7 | 0.0000 0.0200 0.0000 | 1.42 | 7.288 | 10 |
| 121 | F 9 | 0.0192 −0.0055 −0.0000 | 1.48 | 7.482 | 10 |
| 122 | F 9 | 0.0033 −0.0053 0.0190 | 1.69 | 7.928 | 10 |
| 123 | F 9 | 0.0000 0.0200 0.0000 | 1.40 | 7.301 | 10 |
| 124 | F 11 | 0.0192 −0.0055 −0.0000 | 1.38 | 6.593 | 10 |
| 125 | F 11 | 0.0033 −0.0053 0.0190 | 1.07 | 5.461 | 10 |
| 126 | F 11 | 0.0000 0.0200 0.0000 | 1.45 | 7.315 | 10 |
| 127 | F 13 | 0.0192 −0.0055 −0.0000 | 1.10 | 4.987 | 10 |
| 128 | F 13 | 0.0033 −0.0053 0.0190 | 1.73 | 8.600 | 10 |
| 129 | F 13 | 0.0000 0.0200 0.0000 | 1.86 | 9.659 | 10 |
| 130 | F 15 | 0.0192 −0.0055 −0.0000 | 1.00 | 5.239 | 10 |
| 131 | F 15 | 0.0033 −0.0053 0.0190 | 1.72 | 8.413 | 10 |
| 132 | F 15 | 0.0000 0.0200 0.0000 | 1.65 | 8.218 | 10 |
| 133 | F 17 | 0.0192 −0.0055 −0.0000 | 1.93 | 9.461 | 10 |
| 134 | F 17 | 0.0033 −0.0053 0.0190 | 2.81 | 12.488 | 10 |
| 135 | F 17 | 0.0000 0.0200 0.0000 | 0.55 | 2.656 | 10 |
| 136 | F 19 | 0.0192 −0.0055 −0.0000 | 1.72 | 9.153 | 10 |
| 137 | F 19 | 0.0033 −0.0053 0.0190 | 2.32 | 12.610 | 10 |
| 138 | F 19 | 0.0000 0.0200 0.0000 | 0.52 | 2.633 | 10 |
| 139 | F 21 | 0.0192 −0.0055 −0.0000 | 1.50 | 8.389 | 10 |
| 140 | F 21 | 0.0033 −0.0053 0.0190 | 0.83 | 4.027 | 10 |
| 141 | F 21 | 0.0000 0.0200 0.0000 | 1.96 | 9.353 | 10 |
| 142 | F 23 | 0.0192 −0.0055 −0.0000 | 1.94 | 9.761 | 10 |
| 143 | F 23 | 0.0033 −0.0053 0.0190 | 0.92 | 4.520 | 10 |
| 144 | F 23 | 0.0000 0.0200 0.0000 | 1.53 | 7.809 | 10 |
| 145 | F 25 | 0.0192 −0.0055 −0.0000 | 0.98 | 5.108 | 10 |
| 146 | F 25 | 0.0033 −0.0053 0.0190 | 1.73 | 8.384 | 10 |
| 147 | F 25 | 0.0000 0.0200 0.0000 | 2.26 | 11.567 | 10 |
| 148 | F 27 | 0.0192 −0.0055 −0.0000 | 1.99 | 9.413 | 10 |
| 149 | F 27 | 0.0033 −0.0053 0.0190 | 1.83 | 9.375 | 10 |
| 150 | F 27 | 0.0000 0.0200 0.0000 | 1.63 | 7.633 | 10 |
| 151 | F 29 | 0.0192 −0.0055 −0.0000 | 2.75 | 13.271 | 10 |
| 152 | F 29 | 0.0033 −0.0053 0.0190 | 1.02 | 5.080 | 10 |
| 153 | F 29 | 0.0000 0.0200 0.0000 | 1.51 | 7.858 | 10 |
| 154 | F 31 | 0.0192 −0.0055 −0.0000 | 1.90 | 9.917 | 10 |
| 155 | F 31 | 0.0033 −0.0053 0.0190 | 0.61 | 3.533 | 10 |
| 156 | F 31 | 0.0000 0.0200 0.0000 | 2.43 | 11.985 | 10 |
| 157 | F 33 | 0.0192 −0.0055 −0.0000 | 1.74 | 8.804 | 10 |
| 158 | F 33 | 0.0033 −0.0053 0.0190 | 1.72 | 8.785 | 10 |
| 159 | F 33 | 0.0000 0.0200 0.0000 | 1.50 | 7.383 | 10 |
| 160 | F 35 | 0.0192 −0.0055 −0.0000 | 2.05 | 9.640 | 10 |
| 161 | F 35 | 0.0033 −0.0053 0.0190 | 1.83 | 8.674 | 10 |
| 162 | F 35 | 0.0000 0.0200 0.0000 | 1.66 | 8.906 | 10 |
| 163 | F 37 | 0.0192 −0.0055 −0.0000 | 1.34 | 7.227 | 10 |
| 164 | F 37 | 0.0033 −0.0053 0.0190 | 1.07 | 5.348 | 10 |
| 165 | F 37 | 0.0000 0.0200 0.0000 | 1.67 | 8.946 | 10 |
| 166 | F 39 | 0.0192 −0.0055 −0.0000 | 1.47 | 6.862 | 10 |
| 167 | F 39 | 0.0033 −0.0053 0.0190 | 1.54 | 7.711 | 10 |
| 168 | F 39 | 0.0000 0.0200 0.0000 | 1.51 | 7.633 | 10 |
| 169 | F 41 | 0.0192 −0.0055 −0.0000 | 1.10 | 5.451 | 10 |
| 170 | F 41 | 0.0033 −0.0053 0.0190 | 1.57 | 7.946 | 10 |
| 171 | F 41 | 0.0000 0.0200 0.0000 | 1.54 | 7.828 | 10 |
| 172 | F 43 | 0.0192 −0.0055 −0.0000 | 0.95 | 4.213 | 10 |
| 173 | F 43 | 0.0033 −0.0053 0.0190 | 1.53 | 8.377 | 10 |
| 174 | F 43 | 0.0000 0.0200 0.0000 | 2.01 | 9.362 | 10 |
| 175 | F 45 | 0.0192 −0.0055 −0.0000 | 1.73 | 8.748 | 10 |
| 176 | F 45 | 0.0033 −0.0053 0.0190 | 2.46 | 11.999 | 10 |
| 177 | F 45 | 0.0000 0.0200 0.0000 | 0.57 | 2.781 | 10 |
| 178 | F 47 | 0.0192 −0.0055 −0.0000 | 1.94 | 9.197 | 10 |
| 179 | F 47 | 0.0033 −0.0053 0.0190 | 2.59 | 13.593 | 10 |
| 180 | F 47 | 0.0000 0.0200 0.0000 | 0.55 | 2.813 | 10 |
| 181 | F 49 | 0.0192 −0.0055 −0.0000 | 2.07 | 10.174 | 10 |
| 182 | F 49 | 0.0033 −0.0053 0.0190 | 0.94 | 4.689 | 10 |
| 183 | F 49 | 0.0000 0.0200 0.0000 | 1.61 | 8.169 | 10 |
| 184 | F 51 | 0.0192 −0.0055 −0.0000 | 1.75 | 8.959 | 10 |
| 185 | F 51 | 0.0033 −0.0053 0.0190 | 0.91 | 4.382 | 10 |
| 186 | F 51 | 0.0000 0.0200 0.0000 | 1.89 | 9.759 | 10 |
| 187 | F 53 | 0.0192 −0.0055 −0.0000 | 2.14 | 10.904 | 10 |
| 188 | F 53 | 0.0033 −0.0053 0.0190 | 1.89 | 9.439 | 10 |
| 189 | F 53 | 0.0000 0.0200 0.0000 | 1.59 | 7.854 | 10 |
| 190 | F 55 | 0.0192 −0.0055 −0.0000 | 1.03 | 5.042 | 10 |
| 191 | F 55 | 0.0033 −0.0053 0.0190 | 1.77 | 8.611 | 10 |
| 192 | F 55 | 0.0000 0.0200 0.0000 | 2.44 | 11.978 | 10 |
| 193 | Pr 57 | 0.0192 −0.0055 −0.0000 | 3.01 | 15.291 | 10 |
| 194 | Pr 57 | 0.0033 −0.0053 0.0190 | 3.16 | 16.220 | 10 |
| 195 | Pr 57 | 0.0000 0.0200 0.0000 | 3.18 | 15.839 | 10 |
| 196 | Pr 59 | 0.0192 −0.0055 −0.0000 | 3.14 | 15.335 | 10 |
| 197 | Pr 59 | 0.0033 −0.0053 0.0190 | 3.17 | 15.634 | 10 |
| 198 | Pr 59 | 0.0000 0.0200 0.0000 | 3.13 | 15.854 | 10 |
| 199 | Tb 61 | 0.0192 −0.0055 −0.0000 | 2.91 | 15.101 | 10 |
| 200 | Tb 61 | 0.0033 −0.0053 0.0190 | 3.26 | 16.202 | 10 |
| 201 | Tb 61 | 0.0000 0.0200 0.0000 | 3.44 | 17.204 | 10 |
| 202 | Tb 63 | 0.0192 −0.0055 −0.0000 | 3.15 | 15.461 | 10 |
| 203 | Tb 63 | 0.0033 −0.0053 0.0190 | 3.26 | 16.137 | 10 |
| 204 | Tb 63 | 0.0000 0.0200 0.0000 | 3.40 | 17.180 | 10 |
| 205 | Hf 65 | 0.0192 −0.0055 −0.0000 | 6.57 | 31.910 | 10 |
| 206 | Hf 65 | 0.0033 −0.0053 0.0190 | 6.03 | 30.152 | 10 |
| 207 | Hf 65 | 0.0000 0.0200 0.0000 | 5.97 | 29.875 | 10 |
| 208 | Hf 67 | 0.0192 −0.0055 −0.0000 | 6.19 | 31.549 | 10 |
| 209 | Hf 67 | 0.0033 −0.0053 0.0190 | 5.67 | 28.837 | 10 |
| 210 | Hf 67 | 0.0000 0.0200 0.0000 | 5.99 | 29.896 | 10 |
| 211 | Hf 69 | 0.0192 −0.0055 −0.0000 | 6.20 | 31.638 | 10 |
| 212 | Hf 69 | 0.0033 −0.0053 0.0190 | 5.78 | 28.876 | 10 |
| 213 | Hf 69 | 0.0000 0.0200 0.0000 | 6.02 | 30.297 | 10 |
| 214 | Hf 71 | 0.0192 −0.0055 −0.0000 | 6.58 | 32.556 | 10 |
| 215 | Hf 71 | 0.0033 −0.0053 0.0190 | 6.11 | 30.131 | 10 |
| 216 | Hf 71 | 0.0000 0.0200 0.0000 | 6.02 | 30.254 | 10 |

## The run that the report quotes

```
DAV:   4    -0.108583359082E+04    0.56553E-01   -0.36430E-01  1056   0.253E+00    0.187E+00
DAV:   5    -0.108583278725E+04    0.80357E-03   -0.29515E-02  1080   0.661E-01    0.205E+00
DAV:   6    -0.108583270055E+04    0.86702E-04   -0.18000E-03  1144   0.193E-01    0.148E-01
DAV:   7    -0.108583268271E+04    0.17833E-04   -0.26603E-04  1296   0.775E-02    0.520E-02
DAV:   8    -0.108583267563E+04    0.70875E-05   -0.36785E-05  1024   0.295E-02    0.677E-02
DAV:   9    -0.108583267969E+04   -0.40662E-05   -0.19862E-05   944   0.264E-02    0.233E-02
DAV:  10    -0.108583267877E+04    0.92067E-06   -0.20193E-06   568   0.131E-02
   1 F= -.10858327E+04 E0= -.10858327E+04  d E =-.106253E-31
```

```
  FREE ENERGIE OF THE ION-ELECTRON SYSTEM (eV)
  ---------------------------------------------------
  free  energy   TOTEN  =     -1085.83267877 eV

  energy  without entropy=    -1085.83267877  energy(sigma->0) =    -1085.83267877
 POSITION                                       TOTAL-FORCE (eV/Angst)
 -----------------------------------------------------------------------------------
     -2.18682     -1.29198     -5.80590        -0.008945      0.002136      0.008412
     -2.18682     -6.68596     -5.80590        -0.008908      0.006487      0.009408
     -9.52644      1.15476     -4.16229         0.011948     -0.012147     -0.014681
     -9.52644     -4.23922     -4.16229         0.010657     -0.010789     -0.005690
     -8.48346      0.49757     -1.57129         0.098402     -0.029622      0.067333
     -8.48346     -4.89641     -1.57129         0.004714      0.001814     -0.000454
     -6.50923     -0.62509     -3.36429         0.015173     -0.004823      0.017240
     -6.50923     -6.01907     -3.36429         0.002834      0.001828      0.004397
     -4.64114     -0.62509     -6.30512        -0.000797      0.004200     -0.004320
     -4.64114     -6.01907     -6.30512        -0.002807     -0.000488     -0.008574
     -7.26347      1.86229     -3.51728         0.007770      0.003737     -0.003819
     -7.26347     -3.53169     -3.51728         0.004346      0.004759      0.003719
     -4.10087     -1.45035     -3.95157        -0.005802     -0.003527      0.007717
     -4.10087     -6.84433     -3.95157        -0.002670     -0.001239      0.001884
     -6.59219      1.22835     -5.91166         0.003031      0.004383     -0.010404
     -6.59219     -4.16563     -5.91166         0.001296     -0.001658     -0.001301
     -2.18647      0.10603     -3.27894        -0.012216      0.000114     -0.016695
     -2.18647     -5.28795     -3.27894        -0.005584     -0.000875     -0.015051
     -8.96390      0.10603     -6.39047         0.013758      0.001144      0.011592
     -8.96390     -5.28795     -6.39047         0.014223      0.002565      0.016925
     -9.65656      4.13534     -8.93062         0.062032     -0.062485     -0.026716
     -9.65656     -1.25864     -8.93062         0.013207     -0.008265     -0.007650
     -1.08305     -3.87868     -0.96526        -0.013577     -0.001187      0.000125
     -1.08305     -9.27266     -0.96526        -0.004246      0.007925      0.004004
     -8.96355     -1.29197     -3.86351         0.004568     -0.000393     -0.008846
     -8.96355     -6.68595     -3.86351         0.005804      0.007473     -0.008696
     -1.62392      1.15476     -5.50712        -0.011470     -0.008395      0.007896
     -1.62392     -4.23922     -5.50712        -0.009194     -0.008992      0.006417
     -5.38893     -1.06751     -0.83105         0.184781     -0.062133     -0.025765
     -5.38893     -6.46149     -0.83105         0.002311      0.001530      0.000602
     -5.10513      1.35549     -8.61838        -0.016155      0.009417      0.001674
     -5.10513     -4.03849     -8.61838         0.001767     -0.006023      0.000207
     -3.88689      1.86229     -6.15213        -0.007141      0.001881      0.000519
     -3.88689     -3.53169     -6.15213        -0.001151     -0.002649      0.002841
     -3.54199     -1.88269     -8.32618        -0.013869      0.005093     -0.000062
     -3.54199     -7.27667     -8.32618        -0.017229      0.008973     -0.002748
     -7.60838     -1.88269     -1.34323         0.053084      0.001817      0.002880
     -7.60838     -7.27667     -1.34323         0.016431      0.011096     -0.000750
     -2.66691      0.49757     -8.09812        -0.022427     -0.000912      0.002692
     -2.66691     -4.89641     -8.09812        -0.009154     -0.003252     -0.000793
    -10.06732      1.51530     -8.70416         0.076471      0.025881     -0.045680
    -10.06732     -3.87868     -8.70416         0.005050      0.011012     -0.002275
     -1.49380     -1.25864     -0.73880        -0.026211     -0.006853      0.008976
     -1.49380     -6.65262     -0.73880        -0.012448     -0.010017      0.007163
     -7.66623      2.56901     -8.17766         0.056335     -0.015042      0.065109
     -7.66623     -2.82497     -8.17766         0.000376     -0.000354     -0.002716
     -3.48414     -2.82497     -1.49176        -0.019502      0.006302      0.000926
     -3.48414     -8.21895     -1.49176        -0.006833     -0.004225      0.006727
     -4.55818      1.22835     -3.75776        -0.006045     -0.000902      0.005233
     -4.55818     -4.16563     -3.75776        -0.009099      0.006656      0.006870
     -7.04950     -1.45035     -5.71785         0.003441      0.001949      0.000080
     -7.04950     -6.84433     -5.71785         0.005370     -0.004451     -0.007798
     -5.76144     -1.06751     -8.83836        -0.008970      0.003510     -0.001831
     -5.76144     -6.46149     -8.83836        -0.017165     -0.010292     -0.000878
     -6.04524      1.35549     -1.05103         0.042496      0.012010     -0.013046
     -6.04524     -4.03849     -1.05103         0.006889      0.009133     -0.006025
     -1.58212     -2.88825     -7.38871         0.012952      0.027705     -0.017686
     -1.58212     -8.28223     -7.38871         0.033023     -0.031448     -0.035642
     -9.56825      2.50573     -2.28071         0.023136     -0.043671      0.028079
     -9.56825     -2.88825     -2.28071        -0.005026      0.021461      0.009724
     -5.46602     -2.49097     -2.53305         0.001647     -0.055229     -0.064170
     -5.46602     -7.88496     -2.53305        -0.002523      0.022631     -0.020138
     -5.68435      2.90301     -7.13637         0.043135      0.010881      0.037147
     -5.68435     -2.49097     -7.13637         0.002932      0.000771      0.000825
     -7.83380      0.16699     -4.70292        -0.038151      0.003668      0.021084
     -7.83380     -5.22699     -4.70292        -0.024406      0.000137      0.000947
     -3.31657      0.16700     -4.96649         0.027416      0.000048     -0.009744
     -3.31657     -5.22698     -4.96649         0.021373     -0.000870     -0.002348
     -4.04575     -0.15601     -9.46478         0.076692     -0.010518     -0.001036
     -4.04575     -5.54999     -9.46478         0.036387      0.010880     -0.001242
     -7.08538     -0.16148     -0.20464        -0.631150      0.176357      0.012924
     -7.10461     -5.54999     -0.20463        -0.026386     -0.015639      0.004972
 -----------------------------------------------------------------------------------
    total drift:                                0.002319      0.007238     -0.005013
```

## Frequencies at the wave vectors that the supercell holds, in THz

(0.500, 0.000, 0.000): 1.50 1.59 1.61 1.87 2.07 2.18 2.24 2.33 2.53 2.80 2.87 3.03 3.06 3.15 3.23 3.38 3.46 3.59 3.60 3.75 3.84 3.87 3.96 4.04 4.09 4.15 4.30 4.40 4.47 4.56 4.68 4.70 4.96 5.02 5.13 5.18 5.29 5.34 5.51 5.69 5.75 5.90 5.99 6.14 6.21 6.47 6.65 6.71 6.78 6.94 7.09 7.15 7.30 7.43 7.79 7.87 8.01 8.17 8.30 8.34 8.55 8.62 8.75 8.81 8.89 9.01 9.08 9.17 9.23 9.38 9.42 9.56 9.63 9.89 9.98 10.21 10.76 10.83 11.31 11.55 12.35 12.39 12.64 12.72 13.10 13.15 13.31 13.52 13.56 13.64 13.71 13.83 14.01 14.03 14.08 14.10 14.19 14.25 14.29 14.35 16.35 16.65 16.75 17.35 18.34 18.36 18.54 18.64

Further known sources of error: the phonons' missing dipole–dipole term.
